# Excerpts of the magnetic runs: In2Ni3Si3 (part 5 of 5)

These runs are our DFT code's, and start from VASP's structure. Unless another functional is named they are based on r²SCAN, with a Hubbard U where the polymorph has one.

The nominal charges in In2Ni3Si3 are In +3, Ni +2 and Si -4.



No Monte Carlo for polymorph S8, as the fit doesn't determine the couplings: it misses an order that is left out by over two fifths of the rms energy
range of the orders' energies, a spin, over k_B (K): 48.8

The lowest order after its own relaxation in r²SCAN+U+D4, polymorph S8
state         atoms  volume (Å³ an atom)  space group  E (eV)         gap (eV)  moments (μB)
lowest order  32     18.241               P1           -122676.99989  0.0       Ni |m| 0.97 to 0.99


Our DFT code, the lowest of the runs with spin–orbit coupling, polymorph S8. Fully relativistic potentials give this energy a zero of its own.
  R²SCAN+U gives a shell that isn't half full too little orbital moment, in an f shell by several times, so its orbital and total
  moments here are unreliable
Magnetization: |M| = 0.1105 μB,  M = (+0.0703, -0.0428, +0.0737) μB
E sigma→0 (E₀):  -122560.262907 eV
--- Hubbard shell moments (per corrected site; Tr N in electrons; μ in μ_B) ---
  shell 0 (Ni): Tr N=8.8011  μ_S=(+0.6973, -0.3710, +0.6295)  μ_L=(+0.0672, -0.0198, +0.0282)  μ=(+0.7645, -0.3908, +0.6577)
  shell 1 (Ni): Tr N=9.2014  μ_S=(+0.0006, -0.0005, +0.0009)  μ_L=(+0.0003, +0.0002, +0.0013)  μ=(+0.0009, -0.0003, +0.0022)
  shell 2 (Ni): Tr N=9.2577  μ_S=(+0.0161, -0.0087, +0.0144)  μ_L=(+0.0009, -0.0023, +0.0025)  μ=(+0.0170, -0.0110, +0.0169)
  shell 3 (Ni): Tr N=9.2385  μ_S=(+0.0029, -0.0016, +0.0030)  μ_L=(+0.0017, -0.0014, -0.0001)  μ=(+0.0046, -0.0030, +0.0029)
  shell 4 (Ni): Tr N=9.2515  μ_S=(+0.0037, -0.0023, +0.0037)  μ_L=(+0.0020, -0.0008, +0.0009)  μ=(+0.0057, -0.0031, +0.0046)
  (the other shells' lines are left out)

On the structure relaxed in HSE06+D4, polymorph S8 (32 atoms, Pm, 14.514 Å³ an atom). The gaps are between the points of a coarse k-mesh, and so are upper limits
method and order        E (eV)         gap (eV)  net moment (μB)  moments (μB)
HSE06+D4, lowest order  -122525.50477  0.0       0.0              Ni |m| 0.00 to 0.00
runs in which some moments turned over or changed size, to under a third, and which so ended in another state than they started in: that relaxation

Our DFT code, HSE06+D4, polymorph S8: the lowest order once more, with slower mixing, since none of the final hybrid runs ended in it. It is on the structure that r²SCAN+U+D4 relaxed, at 500 eV and on a 3×3×1 k-mesh
Crystal: 32 atoms, lattice volume = 583.696 Å³
Magnetization: 1.3333 μB (184.6666 up, 183.3334 down)
Absolute magnetization: 9.2952 μB (∫|ρ↑−ρ↓|, with the PAW one-centre terms)
E sigma→0 (E₀):  -122512.777499 eV
gap on that mesh (eV): 0.000
element  moment in r²SCAN+U (μB)  in HSE06 (μB)
Ni       +0.97                    +0.98
Ni       -0.98                    -0.82
Ni       +0.98                    +0.89
Ni       -0.98                    -0.66
Ni       -0.97                    -0.04
Ni       +0.97                    +0.35
Ni       +0.98                    +0.84
Ni       -0.99                    -0.76
Ni       +0.97                    +0.77
Ni       -0.97                    +0.21
Ni       -0.97                    -0.83
Ni       +0.97                    +0.17
runs in which some moments turned over or changed size, to under a third, and which so ended in another state than they started in: this one

Starting structure, polymorph S9, as r²SCAN+rVV10 relaxed it
atoms  volume (Å³ an atom)
16     15.050

Our DFT code, linear response in r²SCAN+U, polymorph S9, in a first state, with U in = Ni 4.0 eV, cell repeated 2×2×1
Crystal: 64 atoms, lattice volume = 963.172 Å³
Ni (atom 6 and its equivalents): n₀ = 9.0147, χ₀ = -0.3197 eV⁻¹, χ = -0.0728 eV⁻¹, U = 10.600 eV
Ni (atom 7 and its equivalents): n₀ = 9.0133, χ₀ = -0.3158 eV⁻¹, χ = -0.0726 eV⁻¹, U = 10.613 eV
Ni (atom 8 and its equivalents): n₀ = 9.0086, χ₀ = -0.3567 eV⁻¹, χ = -0.0760 eV⁻¹, U = 10.340 eV
Ni (atom 9 and its equivalents): n₀ = 9.0108, χ₀ = -0.3660 eV⁻¹, χ = -0.0766 eV⁻¹, U = 10.304 eV
Ni (atom 10 and its equivalents): n₀ = 9.0562, χ₀ = -0.3238 eV⁻¹, χ = -0.0748 eV⁻¹, U = 10.266 eV
Ni (atom 11 and its equivalents): n₀ = 9.0467, χ₀ = -0.3344 eV⁻¹, χ = -0.0760 eV⁻¹, U = 10.167 eV

Our DFT code, linear response in r²SCAN+U, polymorph S9, in the lowest state of the search below, with U in = Ni 10.38 eV, cell repeated 2×2×1
Crystal: 64 atoms, lattice volume = 963.172 Å³
The response gave no U.



Occupation-matrix control in r²SCAN+U, polymorph S9, Ni with 9 electrons: 5 of 5 starts converged (the shell has 5 high-spin fillings), and the lowest 5 are listed
start                                  above lowest (eV an ion)  gap (eV)  moments (μB)
↑ z2 xz yz x2-y2 xy, ↓ z2 xz x2-y2 xy  0.0000                    0.00      Ni |m| 0.79 to 0.94
↑ z2 xz yz x2-y2 xy, ↓ xz yz x2-y2 xy  0.0000                    0.00      Ni |m| 0.79 to 0.94
↑ z2 xz yz x2-y2 xy, ↓ z2 xz yz xy     0.0000                    0.00      Ni |m| 0.79 to 0.94
↑ z2 xz yz x2-y2 xy, ↓ z2 yz x2-y2 xy  0.0032                    0.00      Si |m| 0.02 to 0.10 Ni |m| 0.78 to 0.95
↑ z2 xz yz x2-y2 xy, ↓ z2 xz yz x2-y2  0.0114                    0.00      Si |m| 0.01 to 0.14 Ni |m| 0.78 to 0.93

Our DFT code, U-ramping in r²SCAN+U, polymorph S9 (some columns)
ramp step   1: up U = 0.0000 eV  F+E_penalty+E_count = -61358.27829072 eV  (n_scf = 29, accepted)
ramp step   2: up U = 0.2500 eV  F+E_penalty+E_count = -61357.56304747 eV  (n_scf = 14, accepted)
ramp step   3: up U = 0.5000 eV  F+E_penalty+E_count = -61356.85208683 eV  (n_scf = 14, accepted)
ramp step   4: up U = 1.0000 eV  F+E_penalty+E_count = -61355.44298451 eV  (n_scf = 14, accepted)
ramp step   5: up U = 1.5000 eV  F+E_penalty+E_count = -61354.05092286 eV  (n_scf = 15, accepted)
ramp step   6: up U = 2.2500 eV  F+E_penalty+E_count = -61351.99463630 eV  (n_scf = 15, accepted)
ramp step   7: up U = 3.0000 eV  F+E_penalty+E_count = -61349.97629998 eV  (n_scf = 15, accepted)
ramp step   8: up U = 3.7500 eV  F+E_penalty+E_count = -61347.99564979 eV  (n_scf = 15, accepted)
ramp step   9: up U = 4.5000 eV  F+E_penalty+E_count = -61346.05240155 eV  (n_scf = 14, accepted)
ramp step  10: up U = 5.2500 eV  F+E_penalty+E_count = -61344.14625303 eV  (n_scf = 14, accepted)
ramp step  11: up U = 6.0000 eV  F+E_penalty+E_count = -61342.27688599 eV  (n_scf = 14, accepted)
ramp step  12: up U = 6.7500 eV  F+E_penalty+E_count = -61340.44396789 eV  (n_scf = 13, accepted)
ramp step  13: up U = 7.5000 eV  F+E_penalty+E_count = -61338.64715344 eV  (n_scf = 14, accepted)
ramp step  14: up U = 8.2500 eV  F+E_penalty+E_count = -61336.88608555 eV  (n_scf = 13, accepted)
(the later steps, up to the full U, are left out; the next table has where the ramp ended)

The routes to the ground state at that U, polymorph S9. Each is named for its start, which the run is free to leave. The fillings tried have the nominal charge's count of electrons, or one within an electron of it. Where none of them beat the state that the search began with, an element's lowest filling is that state's
route                          E (eV)        gap (eV)  moments (μB)
lowest of all                  -61332.26979  0.0       Ni +0.89,+0.84,+0.79,+0.81,+0.92,+0.94
each element's lowest filling  -61332.26979  0.0       Ni +0.89,+0.84,+0.79,+0.81,+0.92,+0.94
Our code's search              -61332.07617  0.0       Ni -0.00,-0.00,-0.00,+0.00,-0.00,+0.00
U-ramping                      -61332.07617  0.0       Ni +0.00,-0.00,-0.00,-0.00,-0.00,+0.00

Unlike fillings after relaxation of the cell and atoms in r²SCAN+U+D4, polymorph S9. The spin orders are calculated on filling 1
state                      atoms  volume (Å³ an atom)  space group  E (eV)        gap (eV)  moments (μB)
filling 1                  16     17.918               P1           -61338.52594  0.0       Ni +0.97,+0.98,+0.96,+0.95,+0.98,+0.97
filling 2 (stopped short)  16     17.902               P1           -61338.4993   0.0       Ni +0.96,+0.97,+0.95,+0.95,+0.98,+0.98

The primitive cell to which the supercells and wavevectors below refer, and its spins, polymorph S9
a =   4.0415   0.0307   0.3186  (Å; length 4.054)
b =   0.0279   4.8152  -0.0401  (Å; length 4.815)
c =  -0.8307  -1.2592  14.6775  (Å; length 14.755)
element  fractional position   moment (μB)
Ni       0.4546 0.7806 0.3457  +0.97
Ni       0.5414 0.3751 0.6614  +0.97
Ni       0.4979 0.0751 0.5087  +0.96
Ni       0.4979 0.5719 0.4993  +0.95
Ni       0.0407 0.6305 0.7389  +0.98
Ni       0.9456 0.9876 0.2679  +0.97

Collinear spin orders in r²SCAN+U, polymorph S9: the lowest 14 of 46, each against parallel spins in its own supercell (rows of the matrix on the primitive cell)
supercell    spins         above parallel (meV a primitive cell)  gap (eV)
101/010/002  uudduudduudd  -18.401                                0.00
200/010/001  uudduudduudd  -1.560                                 0.00
100/010/001  uddddu        -0.564                                 0.00
101/010/002  uudddddduuuu  0.292                                  0.00
101/010/002  uuuudddddduu  0.914                                  0.00
100/010/001  uuuudu        8.773                                  0.00
101/010/002  udddduduuuud  10.159                                 0.00
101/010/002  uduuuddudddu  11.249                                 0.00
100/010/002  uuuuuudddddd  11.617                                 0.00
101/010/002  uuuuuudddddd  12.836                                 0.00
110/020/001  uuuuuddddddu  18.214                                 0.00
200/010/001  uuuuuudddddd  19.397                                 0.00
110/020/001  udddduduuuud  20.808                                 0.00
100/010/001  uudduu        21.155                                 0.00

The order that is called the lowest from here on, polymorph S9
uudduudduudd in 101/010/002







The lowest order after its own relaxation in r²SCAN+U+D4, polymorph S9. A supercell has its own k-mesh, so this energy doesn't compare with the primitive cell's
state         atoms  volume (Å³ an atom)  space group  E (eV)         gap (eV)  moments (μB)
lowest order  32     18.007               P1           -122676.88086  0.0       Ni |m| 0.97 to 0.98



Our DFT code, the lowest of the runs with spin–orbit coupling, polymorph S9. Fully relativistic potentials give this energy a zero of its own.
  R²SCAN+U gives a shell that isn't half full too little orbital moment, in an f shell by several times, so its orbital and total
  moments here are unreliable
Magnetization: |M| = 0.0000 μB,  M = (-0.0000, -0.0000, +0.0000) μB
E sigma→0 (E₀):  -122564.678683 eV
--- Hubbard shell moments (per corrected site; Tr N in electrons; μ in μ_B) ---
  shell 0 (Ni): Tr N=8.7306  μ_S=(+0.7202, +0.7202, +0.0002)  μ_L=(+0.0563, +0.0685, +0.0168)  μ=(+0.7764, +0.7887, +0.0170)
  shell 1 (Ni): Tr N=8.7362  μ_S=(+0.7214, +0.7215, -0.0002)  μ_L=(+0.0641, +0.0757, -0.0114)  μ=(+0.7855, +0.7972, -0.0115)
  shell 2 (Ni): Tr N=9.2093  μ_S=(-0.0026, -0.0028, -0.0003)  μ_L=(-0.0014, -0.0015, +0.0012)  μ=(-0.0040, -0.0043, +0.0009)
  shell 3 (Ni): Tr N=9.2092  μ_S=(-0.0026, -0.0026, -0.0001)  μ_L=(-0.0007, -0.0018, -0.0006)  μ=(-0.0034, -0.0043, -0.0007)
  shell 4 (Ni): Tr N=9.2817  μ_S=(-0.0016, -0.0016, -0.0001)  μ_L=(-0.0004, -0.0003, -0.0003)  μ=(-0.0021, -0.0020, -0.0005)
  (the other shells' lines are left out)

On the structure relaxed in HSE06+D4, polymorph S9 (32 atoms, P1, 14.848 Å³ an atom). The gaps are between the points of a coarse k-mesh, and so are upper limits
method and order        E (eV)         gap (eV)  net moment (μB)  moments (μB)
HSE06+D4, lowest order  -122524.85889  0.0       0.0              Ni |m| 0.00 to 0.00
runs in which some moments turned over or changed size, to under a third, and which so ended in another state than they started in: that relaxation

Our DFT code, HSE06+D4, polymorph S9: the lowest order once more, with slower mixing, since none of the final hybrid runs ended in it. It is on the structure that r²SCAN+U+D4 relaxed, at 500 eV and on a 3×2×1 k-mesh
Crystal: 32 atoms, lattice volume = 576.221 Å³
Magnetization: 0.0000 μB (184.0000 up, 184.0000 down)
Absolute magnetization: 8.2504 μB (∫|ρ↑−ρ↓|, with the PAW one-centre terms)
E sigma→0 (E₀):  -122514.527484 eV
gap on that mesh (eV): 0.000
element  moment in r²SCAN+U (μB)  in HSE06 (μB)
Ni       +0.98                    -0.25
Ni       +0.98                    -0.40
Ni       -0.97                    -0.48
Ni       -0.97                    -0.30
Ni       +0.98                    +0.96
Ni       +0.98                    +0.92
Ni       -0.98                    +0.25
Ni       -0.98                    +0.40
Ni       +0.97                    +0.48
Ni       +0.97                    +0.30
Ni       -0.98                    -0.96
Ni       -0.98                    -0.92
runs in which some moments turned over or changed size, to under a third, and which so ended in another state than they started in: this one

Starting structure, polymorph S99, as r²SCAN+rVV10 relaxed it
atoms  volume (Å³ an atom)
32     15.433

Our DFT code, linear response in r²SCAN+U, polymorph S99, in a first state, with U in = Ni 4.0 eV, cell repeated 2×1×1
Crystal: 64 atoms, lattice volume = 987.698 Å³
Ni (atom 12 and its equivalents): n₀ = 9.0144, χ₀ = -0.3160 eV⁻¹, χ = -0.0727 eV⁻¹, U = 10.596 eV
Ni (atom 13 and its equivalents): n₀ = 9.0142, χ₀ = -0.3159 eV⁻¹, χ = -0.0727 eV⁻¹, U = 10.599 eV
Ni (atom 14 and its equivalents): n₀ = 9.0124, χ₀ = -0.3011 eV⁻¹, χ = -0.0727 eV⁻¹, U = 10.441 eV
Ni (atom 15 and its equivalents): n₀ = 9.0145, χ₀ = -0.3285 eV⁻¹, χ = -0.0754 eV⁻¹, U = 10.231 eV
Ni (atom 16 and its equivalents): n₀ = 9.0537, χ₀ = -0.3205 eV⁻¹, χ = -0.0737 eV⁻¹, U = 10.451 eV
Ni (atom 17 and its equivalents): n₀ = 9.0533, χ₀ = -0.3116 eV⁻¹, χ = -0.0734 eV⁻¹, U = 10.420 eV
Ni (atom 18 and its equivalents): n₀ = 9.0150, χ₀ = -0.3112 eV⁻¹, χ = -0.0720 eV⁻¹, U = 10.682 eV
Ni (atom 19 and its equivalents): n₀ = 9.0151, χ₀ = -0.3111 eV⁻¹, χ = -0.0721 eV⁻¹, U = 10.665 eV
(the other sites' lines are left out, though they count in each element's mean)

Our DFT code, linear response in r²SCAN+U, polymorph S99, in the lowest state of the search below, with U in = Ni 10.45 eV, cell repeated 2×1×1
Crystal: 64 atoms, lattice volume = 987.698 Å³
Ni (atom 12 and its equivalents): n₀ = 9.1892, χ₀ = -0.1984 eV⁻¹, χ = -0.0586 eV⁻¹, U = 12.023 eV
Ni (atom 13 and its equivalents): n₀ = 9.1890, χ₀ = -0.1984 eV⁻¹, χ = -0.0585 eV⁻¹, U = 12.042 eV
Ni (atom 14 and its equivalents): n₀ = 9.1838, χ₀ = -0.1877 eV⁻¹, χ = -0.0577 eV⁻¹, U = 11.992 eV
Ni (atom 15 and its equivalents): n₀ = 8.7035, χ₀ = -0.0774 eV⁻¹, χ = -0.0385 eV⁻¹, U = 13.058 eV
Ni (atom 16 and its equivalents): n₀ = 9.2301, χ₀ = -0.1936 eV⁻¹, χ = -0.0586 eV⁻¹, U = 11.887 eV
Ni (atom 17 and its equivalents): n₀ = 9.2296, χ₀ = -0.1936 eV⁻¹, χ = -0.0586 eV⁻¹, U = 11.883 eV
Ni (atom 18 and its equivalents): n₀ = 9.1862, χ₀ = -0.1987 eV⁻¹, χ = -0.0583 eV⁻¹, U = 12.126 eV
Ni (atom 19 and its equivalents): n₀ = 9.1861, χ₀ = -0.1987 eV⁻¹, χ = -0.0584 eV⁻¹, U = 12.081 eV
(the other sites' lines are left out, though they count in each element's mean)



Occupation-matrix control in r²SCAN+U, polymorph S99, Ni with 9 electrons: 5 of 5 starts converged (the shell has 5 high-spin fillings), and the lowest 5 are listed
start                                  above lowest (eV an ion)  gap (eV)  moments (μB)
↑ z2 xz yz x2-y2 xy, ↓ z2 xz yz x2-y2  0.0000                    0.00      Si |m| 0.04 to 0.12 Ni |m| 0.74 to 0.92
↑ z2 xz yz x2-y2 xy, ↓ z2 xz yz xy     0.0000                    0.00      Si |m| 0.04 to 0.12 Ni |m| 0.74 to 0.92
↑ z2 xz yz x2-y2 xy, ↓ z2 yz x2-y2 xy  0.0010                    0.00      Si |m| 0.04 to 0.13 Ni |m| 0.75 to 0.92
↑ z2 xz yz x2-y2 xy, ↓ xz yz x2-y2 xy  0.0013                    0.00      Si |m| 0.01 to 0.12 Ni |m| 0.77 to 0.93
↑ z2 xz yz x2-y2 xy, ↓ z2 xz x2-y2 xy  0.0021                    0.00      Si |m| 0.06 to 0.12 Ni |m| 0.75 to 0.92

Our DFT code, U-ramping in r²SCAN+U, polymorph S99 (some columns)
ramp step   1: up U = 0.0000 eV  F+E_penalty+E_count = -122715.73488789 eV  (n_scf = 38, accepted)
ramp step   2: up U = 0.2500 eV  F+E_penalty+E_count = -122714.29862062 eV  (n_scf = 19, accepted)
ramp step   3: up U = 0.5000 eV  F+E_penalty+E_count = -122712.87111268 eV  (n_scf = 19, accepted)
ramp step   4: up U = 1.0000 eV  F+E_penalty+E_count = -122710.04232132 eV  (n_scf = 20, accepted)
ramp step   5: up U = 1.5000 eV  F+E_penalty+E_count = -122707.24839010 eV  (n_scf = 20, accepted)
ramp step   6: up U = 2.2500 eV  F+E_penalty+E_count = -122703.12252108 eV  (n_scf = 21, accepted)
ramp step   7: up U = 3.0000 eV  F+E_penalty+E_count = -122699.07413993 eV  (n_scf = 20, accepted)
ramp step   8: up U = 3.7500 eV  F+E_penalty+E_count = -122695.10255412 eV  (n_scf = 19, accepted)
ramp step   9: up U = 4.5000 eV  F+E_penalty+E_count = -122691.20701991 eV  (n_scf = 18, accepted)
ramp step  10: up U = 5.2500 eV  F+E_penalty+E_count = -122687.38676875 eV  (n_scf = 18, accepted)
ramp step  11: up U = 6.0000 eV  F+E_penalty+E_count = -122683.64101799 eV  (n_scf = 18, accepted)
ramp step  12: up U = 6.7500 eV  F+E_penalty+E_count = -122679.96897129 eV  (n_scf = 17, accepted)
ramp step  13: up U = 7.5000 eV  F+E_penalty+E_count = -122676.36981631 eV  (n_scf = 17, accepted)
ramp step  14: up U = 8.2500 eV  F+E_penalty+E_count = -122672.84272378 eV  (n_scf = 16, accepted)
(the later steps, up to the full U, are left out; the next table has where the ramp ended)

The routes to the ground state at that U, polymorph S99. Each is named for its start, which the run is free to leave. The fillings tried have the nominal charge's count of electrons, or one within an electron of it. Where none of them beat the state that the search began with, an element's lowest filling is that state's
route                          E (eV)         gap (eV)  moments (μB)
lowest of all                  -122663.8423   0.0       Ni |m| 0.00 to 0.95
each element's lowest filling  -122663.34251  0.0       Si |m| 0.04 to 0.12 Ni |m| 0.74 to 0.92
Our code's search              -122663.8423   0.0       Ni |m| 0.00 to 0.95
U-ramping                      -122662.89576  0.0       Ni |m| 0.00 to 0.00

The state that goes on, after relaxation of the cell and atoms in r²SCAN+U+D4, polymorph S99
state                      atoms  volume (Å³ an atom)  space group  E (eV)         gap (eV)  moments (μB)
filling 1 (stopped short)  32     15.723               P1           -122669.48826  0.0       Ni |m| 0.00 to 0.96

The primitive cell to which the supercells and wavevectors below refer, and its spins, polymorph S99
a =   3.8108   0.0018  -0.0078  (Å; length 3.811)
b =  -0.0149   4.6394   0.0397  (Å; length 4.640)
c =  -0.7336  -1.3840  28.4468  (Å; length 28.490)
element  fractional position   moment (μB)
Ni       0.1947 0.6378 0.7259  +0.96
Ni       0.7617 0.2604 0.2792  +0.96

Collinear spin orders in r²SCAN+U, polymorph S99: the lowest 14 of 25, each against parallel spins in its own supercell (rows of the matrix on the primitive cell)
supercell    spins   above parallel (meV a primitive cell)  gap (eV)
101/010/002  uudd    -0.667                                 0.00
101/010/003  uuuddu  -0.640                                 0.00
101/010/002  uddu    -0.620                                 0.00
101/010/003  uuuudd  -0.581                                 0.00
101/010/003  uuduud  -0.505                                 0.00
101/010/003  uuuddd  -0.443                                 0.00
101/010/003  ududdu  -0.333                                 0.00
101/010/003  uududd  -0.325                                 0.00
101/010/002  uuud    -0.157                                 0.00
100/010/003  uuudud  -0.133                                 0.00
101/010/003  uuudud  0.228                                  0.00
101/011/003  uuudud  0.367                                  0.00
100/010/001  ud      0.867                                  0.00
101/011/003  uuuddd  0.955                                  0.00

The order that is called the lowest from here on, polymorph S99
uudd in 101/010/002

Orders of polymorph S99 that are left out of that ranking and of the fit
supercell    spins   above parallel (meV a primitive cell)  why
101/011/002  uudd    2.695                                  A shell's filling changed, in it or in its cell's parallel start.
100/011/002  uudd    3.093                                  A shell's filling changed, in it or in its cell's parallel start.
101/011/002  uddu    2.551                                  A shell's filling changed, in it or in its cell's parallel start.
100/011/002  uddu    3.093                                  A shell's filling changed, in it or in its cell's parallel start.
100/011/003  uuuddd  1.929                                  A shell's filling changed, in it or in its cell's parallel start.
100/011/003  uuduud  2.018                                  A shell's filling changed, in it or in its cell's parallel start.
100/011/003  ududdu  1.961                                  A shell's filling changed, in it or in its cell's parallel start.
100/011/003  uuuudd  1.986                                  A shell's filling changed, in it or in its cell's parallel start.
100/011/003  uuuddu  1.916                                  A shell's filling changed, in it or in its cell's parallel start.
100/011/003  uududd  2.039                                  A shell's filling changed, in it or in its cell's parallel start.
101/011/002  uuud    1.407                                  A shell's filling changed, in it or in its cell's parallel start.
100/011/002  uuud    1.562                                  A shell's filling changed, in it or in its cell's parallel start.
100/011/003  uuudud  1.021                                  A shell's filling changed, in it or in its cell's parallel start.

Heisenberg fit, E = −Σ J s·s′ over pairs of unit spins within 13.5 Å, polymorph S99: 25 orders, rms energy 0.807 meV, rms miss of an order that is left out 0.217 meV
pair   distance (Å)  pairs a cell  J (meV)         error (meV)
Ni–Ni  3.81–3.81     2             -0.086          0.225
Ni–Ni  4.64–4.64     2             0.509           0.116
Ni–Ni  6.00–6.01     4             not determined
Ni–Ni  7.62–7.62     2             not determined
Ni–Ni  8.91–8.91     2             not determined
Ni–Ni  8.93–8.93     2             not determined
Ni–Ni  9.28–9.28     2             not determined
Ni–Ni  10.02–10.04   4             not determined
Ni–Ni  11.43–11.43   2             not determined
Ni–Ni  11.99–11.99   2             not determined
Ni–Ni  12.02–12.02   2             not determined
Ni–Ni  12.33–12.33   2             not determined
Ni–Ni  12.35–12.35   2             not determined
Ni–Ni  12.84–12.84   1             not determined
Ni–Ni  13.02–13.02   1             not determined
Ni–Ni  13.22–13.22   1             not determined
Ni–Ni  13.39–13.39   1             not determined




Classical Monte Carlo on the fitted couplings, without anisotropy, polymorph S99. Those that aren't determined keep the damped fit's own values. The order parameter m is the root of the spins' share in their strongest wavevector, and the other columns are the largest cell's. χ is from the net moment's mean square with nothing subtracted, so in a cell with a net moment it grows with the cell
T (K)  m, 480 spins  m, 1008 spins  m, 4160 spins  C (k_B a spin)  χ (μB/T a spin)  net moment / saturation  wavevector
0.159  0.814         0.805          0.746          1.03            0.0609           0.003                    0.5 0 0.25
0.211  0.773         0.869          0.754          0.96            0.0599           0.004                    0.5 0 0.25
0.281  0.752         0.751          0.686          1.05            0.0516           0.004                    0.5 0 0
0.372  0.729         0.706          0.609          1.00            0.0569           0.005                    0.5 0 0.25
0.494  0.727         0.783          0.632          1.11            0.0596           0.005                    0.5 0 0.25
0.656  0.723         0.780          0.665          1.16            0.0623           0.006                    0.5 0 0
0.87   0.734         0.748          0.611          1.25            0.0631           0.007                    0.5 0 0.25
1.16   0.671         0.636          0.595          1.19            0.0585           0.008                    0.5 0 0.25
1.53   0.634         0.599          0.489          1.30            0.0682           0.010                    0.5 0 0.25
2      0.516         0.475          0.387          1.28            0.0686           0.012                    0.5 0 0.25
2.52   0.419         0.339          0.241          1.42            0.0696           0.013                    0.5 0 0.25
3.34   0.278         0.216          0.125          0.87            0.0791           0.016                    0.5 0 0.25
4.43   0.214         0.161          0.089          0.52            0.0562           0.016                    0.462 0 0
5.48   0.189         0.139          0.076          0.36            0.0513           0.017                    0.5 0 0.25

Peaks in that Monte Carlo, polymorph S99
spins  peak of m's variance (K)  maximum of smoothed C (K)  its height (k_B a spin)
480    0.35                      2.52                       1.59
1008   0.93                      2.18                       1.54
4160   0.53                      2.34                       1.57
peak of m's variance for 8 sets of couplings drawn from the fit's errors, each cooled through half as many temperatures, 480 spins (K): 0.11, 0.65, 0.66, 0.3, 0.51, 0.36, 0.29, 0.4
their standard deviation (K): 0.19
m at the lowest temperature (0.104 K), from the smallest cell to the largest: 0.718, 0.845, 0.868
the largest cell's strongest wavevector at the 23 temperatures below the peak: 0.5 0 0.25 at 19; 0.5 0 0 at 4
its highest m there: 0.868
m stays large well above the peak of its variance, so that peak may lie below the temperature at which the order is lost
changes of that wavevector where m > 0.7: 0.23–0.3 K, [0.5, 0.0, 0.25] to [0.5, 0.0, 0.0]
the fitted pairs don't join the spins along all three axes, as the next ones lie beyond the fit's reach. So a Monte Carlo peak on those couplings is that of separate sheets, chains or clusters, and no three-dimensional ordering temperature, in S99

The lowest order after its own relaxation in r²SCAN+U+D4, polymorph S99. A supercell has its own k-mesh, so this energy doesn't compare with the primitive cell's
state         atoms  volume (Å³ an atom)  space group  E (eV)        gap (eV)  moments (μB)
lowest order  64     15.774               P1           -245339.3756  0.0       Ni |m| 0.00 to 0.97



Our DFT code, the lowest of the runs with spin–orbit coupling, polymorph S99. Fully relativistic potentials give this energy a zero of its own.
  R²SCAN+U gives a shell that isn't half full too little orbital moment, in an f shell by several times, so its orbital and total
  moments here are unreliable
Magnetization: |M| = 0.0000 μB,  M = (-0.0000, -0.0000, -0.0000) μB
E sigma→0 (E₀):  -245134.424946 eV
--- Hubbard shell moments (per corrected site; Tr N in electrons; μ in μ_B) ---
  shell 0 (Ni): Tr N=9.1871  μ_S=(+0.0000, +0.0039, +0.0001)  μ_L=(-0.0004, +0.0001, -0.0003)  μ=(-0.0003, +0.0039, -0.0002)
  shell 1 (Ni): Tr N=9.1902  μ_S=(+0.0001, +0.0046, +0.0000)  μ_L=(-0.0003, -0.0001, -0.0003)  μ=(-0.0003, +0.0045, -0.0003)
  shell 2 (Ni): Tr N=9.1866  μ_S=(-0.0002, +0.0109, -0.0005)  μ_L=(-0.0009, +0.0012, -0.0002)  μ=(-0.0011, +0.0121, -0.0006)
  shell 3 (Ni): Tr N=8.7756  μ_S=(+0.0003, +1.0009, +0.0006)  μ_L=(+0.0276, +0.0682, +0.0348)  μ=(+0.0280, +1.0690, +0.0354)
  shell 4 (Ni): Tr N=9.2100  μ_S=(-0.0000, -0.0011, +0.0000)  μ_L=(+0.0001, -0.0001, +0.0001)  μ=(+0.0001, -0.0012, +0.0001)
  (the other shells' lines are left out)

On the structure relaxed in HSE06+D4, polymorph S99 (64 atoms, P1, 14.934 Å³ an atom). The gaps are between the points of a coarse k-mesh, and so are upper limits
method and order        E (eV)         gap (eV)  net moment (μB)  moments (μB)
HSE06+D4, lowest order  -245048.81137  0.0       0.33             Ni |m| 0.00 to 0.01
runs in which some moments turned over or changed size, to under a third, and which so ended in another state than they started in: that relaxation

Our DFT code, HSE06+D4, polymorph S99: the lowest order once more, with slower mixing, since none of the final hybrid runs ended in it. It is on the structure that r²SCAN+U+D4 relaxed, at 500 eV and on a 3×2×1 k-mesh
Crystal: 64 atoms, lattice volume = 1009.552 Å³
Magnetization: -0.0000 μB (368.0000 up, 368.0000 down)
Absolute magnetization: 5.3307 μB (∫|ρ↑−ρ↓|, with the PAW one-centre terms)
E sigma→0 (E₀):  -245044.982974 eV
gap on that mesh (eV): 0.000
element  moment in r²SCAN+U (μB)  in HSE06 (μB)
Ni       +0.97                    +0.83
Ni       +0.97                    +0.79
Ni       -0.97                    -0.83
Ni       -0.97                    -0.79
